# Excerpts of the DFT runs: Dy3Au4F13

Calculated with VASP (r²SCAN+rVV10).

The nominal charges in Dy3Au4F13 are Dy +3, Au +1 and F -1.

VASP, the last line of OSZICAR for every state that had DFT:
polymorph S1, state S1, 40 atoms: 1 F= -.77904542E+03 E0= -.77904521E+03  d E =-.417464E-03
    E0 / atoms = -779.04521 / 40 = -19.47613 eV
polymorph S2, state S2, 40 atoms: 1 F= -.77882344E+03 E0= -.77882344E+03  d E =-.367635E-08
    E0 / atoms = -778.82344 / 40 = -19.47059 eV
polymorph S3, state S3, 40 atoms: 1 F= -.77877737E+03 E0= -.77877737E+03  d E =-.811284E-08
    E0 / atoms = -778.77737 / 40 = -19.46943 eV
polymorph S54, state S54, 40 atoms: 1 F= -.77798347E+03 E0= -.77797682E+03  d E =-.132934E-01
    E0 / atoms = -777.97682 / 40 = -19.44942 eV
polymorph S192, state S192, 40 atoms: 1 F= -.77729150E+03 E0= -.77727422E+03  d E =-.345486E-01
    E0 / atoms = -777.27422 / 40 = -19.43186 eV
The same for the competing phases that are in no reaction up to 1200 K:
AuF3 (a lone molecule), 4 atoms: 1 F= -.59902250E+02 E0= -.59902250E+02  d E =-.388191E-15
    E0 / atoms = -59.90225 / 4 = -14.97556 eV

VASP's OSZICAR for state S1:
       N       E                     dE             d eps       ncg     rms          rms(c)
DAV:   1    -0.779079622049E+03   -0.77908E+03   -0.91732E+00 20136   0.198E+01    0.118E+01
DAV:   2    -0.779043585576E+03    0.36036E-01   -0.12994E+00 17520   0.115E+01    0.823E+00
DAV:   3    -0.779047668026E+03   -0.40824E-02   -0.22700E-01 21272   0.310E+00    0.572E+00
DAV:   4    -0.779045806675E+03    0.18614E-02   -0.29311E-02 21136   0.331E+00    0.148E+00
DAV:   5    -0.779045574203E+03    0.23247E-03   -0.24491E-02 20312   0.156E+00    0.312E-01
DAV:   6    -0.779045513460E+03    0.60743E-04   -0.41287E-03 21456   0.486E-01    0.247E-01
DAV:   7    -0.779045471636E+03    0.41824E-04   -0.36068E-04 20488   0.139E-01    0.185E-01
DAV:   8    -0.779045435621E+03    0.36014E-04   -0.10497E-04 16664   0.990E-02    0.659E-02
DAV:   9    -0.779045420719E+03    0.14902E-04   -0.25169E-05  9568   0.726E-02    0.298E-02
DAV:  10    -0.779045423062E+03   -0.23427E-05   -0.81491E-05 13768   0.471E-02
   1 F= -.77904542E+03 E0= -.77904521E+03  d E =-.417464E-03

VASP's OUTCAR for state S1, positions and forces, with the atoms in the order F F F F F F F F F F F F F F F F F F F F F F F F F F Dy Dy Dy Dy Dy Dy Au Au Au Au Au Au Au Au:
 POSITION                                       TOTAL-FORCE (eV/Angst)
 -----------------------------------------------------------------------------------
      1.68266      2.09615     15.90689        -0.000430      0.004247      0.007046
      1.68307      1.24085      2.62788        -0.000631     -0.005216     -0.007326
      3.81636      4.64602      3.67071        -0.001262     -0.000962     -0.005737
     -0.48927      5.36453     14.86432        -0.002225      0.000159      0.007055
     -1.60756      5.42154     18.04012        -0.000014     -0.002361      0.006829
     -1.60756      1.25227     18.04012        -0.000014      0.002361      0.006829
      2.69527      2.08471      0.49607         0.000513     -0.002246     -0.006900
      2.69527      4.58911      0.49607         0.000513      0.002246     -0.006900
      0.42561      3.33691      1.40886        -0.017551     -0.000000      0.001213
      0.42597      0.00000     17.12706        -0.017521     -0.000000     -0.000868
      3.81636      2.02779      3.67071        -0.001262      0.000962     -0.005737
     -0.48927      1.30928     14.86432        -0.002225     -0.000159      0.007055
     -1.21494      0.00000     11.37173         0.034537     -0.000000      0.036342
      1.77591      0.00000     13.82785        -0.007731     -0.000000      0.007101
      0.30974      1.37290      6.00770         0.005260     -0.008131     -0.009746
      0.30974      5.30091      6.00770         0.005260      0.008131     -0.009746
      2.38291      3.33691     13.59087        -0.001231     -0.000000      0.008527
      1.68307      5.43296      2.62788        -0.000631      0.005216     -0.007326
      0.30510      1.96399     12.52896         0.003677      0.006507      0.012688
      3.09974      3.33691      7.16934         0.031374     -0.000000     -0.047764
     -0.32183      3.33691     16.86190        -0.000865     -0.000000      0.009421
      3.98191      0.00000      1.67220         0.000289     -0.000000     -0.003821
      1.77878      3.33691      4.70628        -0.005140     -0.000000     -0.007356
      1.68266      4.57766     15.90689        -0.000430     -0.004247      0.007046
      0.30510      4.70982     12.52896         0.003677     -0.006507      0.012688
      2.38553      0.00000      4.94218        -0.001857     -0.000000      0.018995
      0.25764      0.00000      3.88261         0.005993     -0.000000      0.016754
      0.25620      3.33691     14.65437         0.003880     -0.000000     -0.015374
      1.89518      0.00000      0.70538        -0.001426     -0.000000      0.015154
      1.89609      3.33691     17.82948        -0.000659     -0.000000     -0.009534
     -1.76204      0.00000     16.12587         0.018527     -0.000000     -0.021339
      2.54213      3.33691      2.41043         0.020329     -0.000000      0.022978
      0.26698      0.00000     12.61913        -0.015975     -0.000000     -0.014952
      0.27216      3.33691      5.91739        -0.018329     -0.000000      0.032802
      2.33478      3.33691     11.40197         0.000166     -0.000000     -0.015304
      0.17722      0.00000      8.79942        -0.008477     -0.000000      0.051928
      2.30954      1.66927      9.26857        -0.012005      0.000014     -0.002594
      2.30954      5.00454      9.26857        -0.012005     -0.000014     -0.002594
      2.33514      0.00000      7.13703        -0.001459     -0.000000     -0.024341
      0.17710      3.33691      9.74394        -0.002640     -0.000000     -0.063189
 -----------------------------------------------------------------------------------
    total drift:                                0.002341      0.000000      0.004738
